# The linear electro-optic effect: HgXe2F6, polymorph S1

The nominal charges in HgXe2F6 are Hg +2, Xe +2 and F -1.

The modes are from r²SCAN+rVV10, and the response to a field from r²SCAN, in our DFT code.

A field changes the inverse of ε∞ by r times the field, which is the linear electro-optic effect. In a field too fast for the crystal to change its shape, r has two parts. The electrons' is −4d/n⁴ along a principal axis, from the second-harmonic tensor d that was calculated with the piezoelectricity. In pm/V, with the light's pairs xx, yy, zz, yz, xz and xy as rows and the field along x, y and z as columns, it is:

```
0.460  0.000  0.000
0.041  0.000  0.000
0.020  0.000  0.000
0.000  0.000  0.000
0.000  0.000  0.028
0.000  0.040  0.000
```

The ions' part comes from modes that both carry a dipole p and have a Raman tensor R. A field E moves the mode by p·E/ω², which changes ε∞ by 4πR/V times that. The dipoles and tensors are those calculated for the infrared and Raman spectra. Each mode gives the following to r₅₃, the largest entry of the whole, and to its own largest entry, in pm/V:

| cm⁻¹ | Symmetry | Size of p (e/√amu) | Size of R (Å²/√amu) | To r₅₃ | Its largest |
| --- | --- | --- | --- | --- | --- |
| 7.8 | A1 | 0.0017 | 0.011 | 0.0000 | 0.0138 |
| 8.7 | B1 | 0.0022 | 0.009 | 0.0000 | 0.0097 |
| 9.5 | B2 | 0.0019 | 0.045 | 0.0257 | 0.0257 |
| 16.7 | B2 | 0.0057 | 0.058 | 0.0322 | 0.0322 |
| 17.3 | B2 | 0.0035 | 0.050 | -0.0159 | 0.0159 |
| 17.5 | A1 | 0.0009 | 0.021 | 0.0000 | 0.0027 |
| 19.2 | B1 | 0.0065 | 0.018 | 0.0000 | 0.0120 |
| 20.3 | A1 | 0.0147 | 0.095 | 0.0000 | 0.0877 |
| 25.2 | B2 | 0.0099 | 0.005 | -0.0021 | 0.0021 |
| 27.5 | A1 | 0.0048 | 0.018 | 0.0000 | 0.0032 |
| 28.0 | B1 | 0.0081 | 0.001 | 0.0000 | 0.0003 |
| 34.0 | B2 | 0.0225 | 0.126 | 0.0663 | 0.0663 |
| 34.3 | A1 | 0.0160 | 0.024 | 0.0000 | 0.0157 |
| 36.3 | B1 | 0.0007 | 0.026 | 0.0000 | 0.0005 |
| 36.9 | A1 | 0.0028 | 0.123 | 0.0000 | 0.0105 |
| 37.2 | B2 | 0.0002 | 0.038 | 0.0001 | 0.0001 |
| 42.5 | A1 | 0.0048 | 0.038 | 0.0000 | 0.0034 |
| 45.0 | B2 | 0.0000 | 0.104 | -0.0001 | 0.0001 |
| 47.8 | B1 | 0.0109 | 0.027 | 0.0000 | 0.0050 |
| 48.5 | A1 | 0.0401 | 0.097 | 0.0000 | 0.0663 |
| 50.7 | B2 | 0.0475 | 0.055 | 0.0277 | 0.0277 |
| 54.1 | B2 | 0.0161 | 0.093 | 0.0138 | 0.0138 |
| 55.2 | A1 | 0.0209 | 0.057 | 0.0000 | 0.0185 |
| 56.0 | B1 | 0.0220 | 0.032 | 0.0000 | 0.0088 |
| 57.8 | B2 | 0.0512 | 0.221 | 0.0916 | 0.0916 |
| 60.5 | A1 | 0.0063 | 0.111 | 0.0000 | 0.0078 |
| 63.0 | B1 | 0.0045 | 0.026 | 0.0000 | 0.0011 |
| 63.4 | A1 | 0.0455 | 0.178 | 0.0000 | 0.0798 |
| 65.9 | B2 | 0.0136 | 0.176 | 0.0149 | 0.0149 |
| 68.9 | B2 | 0.1844 | 0.007 | -0.0075 | 0.0075 |
| 69.3 | A1 | 0.1102 | 0.110 | 0.0000 | 0.1107 |
| 70.2 | B2 | 0.0590 | 0.117 | 0.0378 | 0.0378 |
| 73.3 | B1 | 0.0068 | 0.054 | 0.0000 | 0.0026 |
| 75.0 | B2 | 0.0220 | 0.262 | 0.0277 | 0.0277 |
| 75.5 | A1 | 0.1913 | 0.318 | 0.0000 | 0.5386 |
| 79.3 | A1 | 0.3516 | 0.056 | 0.0000 | 0.0914 |
| 80.6 | A1 | 0.2392 | 0.083 | 0.0000 | 0.1296 |
| 83.9 | B2 | 0.0883 | 0.189 | 0.0640 | 0.0640 |
| 85.6 | A1 | 0.0249 | 0.059 | 0.0000 | 0.0100 |
| 88.6 | B2 | 0.0378 | 0.013 | -0.0018 | 0.0018 |
| 91.2 | B2 | 0.0325 | 0.201 | 0.0213 | 0.0213 |
| 91.3 | A1 | 0.0817 | 0.064 | 0.0000 | 0.0320 |
| 92.8 | B1 | 0.0101 | 0.062 | 0.0000 | 0.0028 |
| 95.9 | B2 | 0.0273 | 0.057 | 0.0046 | 0.0046 |
| 95.9 | A1 | 0.0067 | 0.016 | 0.0000 | 0.0004 |
| 98.3 | A1 | 0.0492 | 0.046 | 0.0000 | 0.0124 |
| 101.1 | B2 | 0.0543 | 0.112 | -0.0160 | 0.0160 |
| 101.2 | A1 | 0.0818 | 0.092 | 0.0000 | 0.0378 |
| 102.4 | B1 | 0.0329 | 0.190 | 0.0000 | 0.0230 |
| 104.4 | B2 | 0.1398 | 0.291 | 0.1007 | 0.1007 |
| 105.8 | A1 | 0.2142 | 0.197 | 0.0000 | 0.1909 |
| 108.2 | B2 | 0.0091 | 0.100 | 0.0021 | 0.0021 |
| 108.5 | A1 | 0.1820 | 0.147 | 0.0000 | 0.1169 |
| 112.7 | B1 | 0.1013 | 0.528 | 0.0000 | 0.1619 |
| 113.8 | B2 | 0.0515 | 0.388 | 0.0418 | 0.0418 |
| 119.2 | B1 | 0.1575 | 0.796 | 0.0000 | 0.3392 |
| 119.6 | A1 | 0.0947 | 0.114 | 0.0000 | 0.0189 |
| 125.3 | B2 | 0.0378 | 0.668 | 0.0435 | 0.0435 |
| 127.2 | B1 | 0.1323 | 1.118 | 0.0000 | 0.3518 |
| 128.0 | A1 | 0.1145 | 1.658 | 0.0000 | 0.5220 |
| 128.8 | B1 | 0.1192 | 0.014 | 0.0000 | 0.0040 |
| 130.8 | A1 | 0.0454 | 0.560 | 0.0000 | 0.0700 |
| 134.7 | B2 | 0.0253 | 2.524 | 0.0951 | 0.0951 |
| 135.8 | A1 | 0.1367 | 0.766 | 0.0000 | 0.2159 |
| 140.1 | B2 | 0.0609 | 1.746 | -0.1465 | 0.1465 |
| 140.7 | B1 | 0.0515 | 0.101 | 0.0000 | 0.0101 |
| 145.2 | A1 | 0.1927 | 0.453 | 0.0000 | 0.1574 |
| 146.9 | B2 | 0.0761 | 1.553 | -0.1480 | 0.1480 |
| 148.6 | B1 | 0.0017 | 0.794 | 0.0000 | 0.0024 |
| 159.4 | B1 | 0.9658 | 0.081 | 0.0000 | 0.1183 |
| 166.4 | B1 | 0.3354 | 0.042 | 0.0000 | 0.0196 |
| 197.5 | B2 | 0.6181 | 0.338 | -0.1447 | 0.1447 |
| 200.0 | A1 | 0.6427 | 0.089 | 0.0000 | 0.0359 |
| 201.2 | B2 | 0.6935 | 0.181 | 0.0840 | 0.0840 |
| 202.2 | B1 | 0.6087 | 0.013 | 0.0000 | 0.0073 |
| 203.0 | B2 | 0.1546 | 0.106 | -0.0108 | 0.0108 |
| 205.5 | A1 | 0.0777 | 0.434 | 0.0000 | 0.0343 |
| 206.4 | A1 | 0.0843 | 0.136 | 0.0000 | 0.0147 |
| 208.8 | A1 | 0.1522 | 0.730 | 0.0000 | 0.1196 |
| 211.4 | B2 | 0.0563 | 1.115 | -0.0380 | 0.0380 |
| 211.7 | B2 | 0.1533 | 1.164 | -0.1077 | 0.1077 |
| 212.7 | B1 | 0.1866 | 0.038 | 0.0000 | 0.0061 |
| 216.5 | A1 | 0.0992 | 0.503 | 0.0000 | 0.0442 |
| 220.9 | B2 | 0.0545 | 0.217 | -0.0066 | 0.0066 |
| 225.4 | A1 | 0.0440 | 0.444 | 0.0000 | 0.0153 |
| 225.5 | B1 | 0.1087 | 0.063 | 0.0000 | 0.0052 |
| 229.4 | B2 | 0.0325 | 0.169 | -0.0028 | 0.0028 |
| 232.9 | A1 | 0.0169 | 0.323 | 0.0000 | 0.0040 |
| 235.8 | B2 | 0.0170 | 0.104 | -0.0009 | 0.0009 |
| 236.6 | B1 | 0.0842 | 0.102 | 0.0000 | 0.0059 |
| 238.0 | A1 | 0.0054 | 0.169 | 0.0000 | 0.0006 |
| 239.3 | B2 | 0.0053 | 0.035 | -0.0001 | 0.0001 |
| 239.7 | B1 | 0.0448 | 0.123 | 0.0000 | 0.0037 |
| 244.5 | B1 | 0.0309 | 0.030 | 0.0000 | 0.0006 |
| 254.6 | A1 | 0.0010 | 3.589 | 0.0000 | 0.0025 |
| 260.8 | B1 | 0.1775 | 0.400 | 0.0000 | 0.0401 |
| 266.7 | B2 | 0.1004 | 0.160 | 0.0061 | 0.0061 |
| 267.9 | B1 | 0.0936 | 0.131 | 0.0000 | 0.0066 |
| 289.5 | A1 | 0.0114 | 1.565 | 0.0000 | 0.0087 |
| 320.0 | B2 | 0.1029 | 0.049 | -0.0013 | 0.0013 |
| 338.9 | A1 | 0.8846 | 1.153 | 0.0000 | 0.2707 |
| 406.9 | B2 | 1.4320 | 0.753 | -0.1760 | 0.1760 |
| 417.0 | B2 | 0.9990 | 1.009 | 0.1567 | 0.1567 |
| 421.1 | A1 | 0.2986 | 2.223 | 0.0000 | 0.0867 |
| 430.3 | B2 | 0.0659 | 0.429 | 0.0041 | 0.0041 |
| 439.0 | A1 | 0.1704 | 0.785 | 0.0000 | 0.0169 |
| 478.9 | B2 | 0.2981 | 0.842 | -0.0296 | 0.0296 |
| 479.4 | A1 | 0.2132 | 6.793 | 0.0000 | 0.1634 |
| 488.4 | A1 | 0.0097 | 11.619 | 0.0000 | 0.0128 |
| 488.7 | B2 | 0.0252 | 0.009 | 0.0000 | 0.0000 |
| 489.2 | A1 | 0.0249 | 3.118 | 0.0000 | 0.0088 |
| 490.1 | B2 | 0.0524 | 0.037 | 0.0002 | 0.0002 |
| 491.4 | A1 | 0.0403 | 1.731 | 0.0000 | 0.0079 |
| 493.1 | B2 | 0.1401 | 0.152 | 0.0024 | 0.0024 |
| 495.5 | A1 | 0.0730 | 1.573 | 0.0000 | 0.0127 |
| 497.8 | B2 | 0.6188 | 0.688 | 0.0465 | 0.0465 |
| 501.4 | B2 | 1.3010 | 1.236 | 0.1728 | 0.1728 |
| 501.7 | A1 | 0.1224 | 1.524 | 0.0000 | 0.0201 |
| 506.8 | B2 | 0.6425 | 0.396 | 0.0268 | 0.0268 |
| 510.5 | A1 | 0.2485 | 1.777 | 0.0000 | 0.0442 |
| 517.4 | B2 | 1.2346 | 0.127 | -0.0158 | 0.0158 |
| 527.7 | A1 | 0.0656 | 0.277 | 0.0000 | 0.0022 |
| 535.3 | B2 | 0.3780 | 0.471 | -0.0168 | 0.0168 |
| 541.6 | A1 | 0.0758 | 0.389 | 0.0000 | 0.0043 |
| 550.7 | B2 | 0.3028 | 0.641 | -0.0173 | 0.0173 |
| 556.9 | A1 | 0.0494 | 0.391 | 0.0000 | 0.0028 |
| 565.5 | B2 | 0.2041 | 0.578 | -0.0100 | 0.0100 |
| 571.4 | A1 | 0.0223 | 0.305 | 0.0000 | 0.0009 |
| 578.7 | B2 | 0.1138 | 0.378 | -0.0035 | 0.0035 |
| 583.5 | A1 | 0.0080 | 0.208 | 0.0000 | 0.0002 |
| 588.5 | B2 | 0.0559 | 0.198 | -0.0009 | 0.0009 |
| 591.1 | A1 | 0.0023 | 0.109 | 0.0000 | 0.0000 |

Together with the electrons' part, the tensor at zero strain is:

```
-0.090   0.000   0.000
-0.028   0.000   0.000
 0.212   0.000   0.000
 0.000   0.000   0.000
 0.000   0.000   0.318
 0.000   0.169   0.000
```

So r₅₃ is 0.028 from the electrons plus 0.290 from the ions, or 0.318 pm/V. The estimate for d gives an error under 0.001, an error of 0.0358 Å² in each atom's Raman slopes 0.016, the tests of the frequencies 0.003 and the error of ε∞ 0.000, which is 0.016 in quadrature. A slow field also strains the crystal, which adds a part that isn't included. The light's frequency is taken as zero.

The error bars are numerical, and rounded up. They leave out the functional's own error, which is usually the larger, and all effects of temperature.
